# Phonons of CuCl in DFT: K2Na5Li19Cu4Ag2Cl32

Calculated with VASP (r²SCAN+rVV10) and phonopy.

## The displacements

| Run | Atom | Displacement (Å) | Energy above the undisplaced cell (meV) | Restoring force over displacement (eV/Å²) | Electronic steps |
| --- | --- | --- | --- | --- | --- |
| 1 | Cl 1 | 0.0000 0.0141 0.0141 | 0.82 | 5.810 | 14 |
| 2 | Cu 28 | 0.0000 0.0141 0.0141 | 0.16 | 2.484 | 12 |
| 3 | Cl 1 | 0.0000 −0.0141 −0.0141 | 0.82 | 5.789 | 12 |
| 4 | Cu 28 | 0.0000 −0.0141 −0.0141 | 0.16 | 2.481 | 12 |

## The run that the report quotes

```
DAV:   8    -0.470505670439E+03    0.11696E-04   -0.60254E-04  5120   0.117E-01    0.104E-01
DAV:   9    -0.470505689239E+03   -0.18800E-04   -0.18423E-04  4696   0.914E-02    0.382E-02
DAV:  10    -0.470505680927E+03    0.83121E-05   -0.35157E-05  4432   0.368E-02    0.295E-02
DAV:  11    -0.470505672300E+03    0.86266E-05   -0.25772E-05  4336   0.247E-02    0.181E-02
DAV:  12    -0.470505672012E+03    0.28785E-06   -0.18254E-05  4544   0.167E-02    0.139E-02
DAV:  13    -0.470505670006E+03    0.20058E-05   -0.45955E-06  2608   0.150E-02    0.412E-03
DAV:  14    -0.470505669885E+03    0.12120E-06   -0.11506E-06  2212   0.573E-03
   1 F= -.47050567E+03 E0= -.47050567E+03  d E =-.259111E-18
```

```
  FREE ENERGIE OF THE ION-ELECTRON SYSTEM (eV)
  ---------------------------------------------------
  free  energy   TOTEN  =      -470.50566989 eV

  energy  without entropy=     -470.50566989  energy(sigma->0) =     -470.50566989
 POSITION                                       TOTAL-FORCE (eV/Angst)
 -----------------------------------------------------------------------------------
      2.66066      2.67481      2.67481        -0.004171     -0.082172     -0.082172
      2.66066      5.32133      5.32133        -0.001342      0.011843      0.011843
      2.66066      7.98199      7.98199         0.001379      0.011420      0.011420
      5.32133      2.66066      5.32133         0.006889      0.000164      0.006419
      5.32133      5.32133      7.98199         0.000063      0.000212      0.000233
      5.32133      7.98199     10.64266        -0.006614      0.006332      0.000209
      7.98199      2.66066      7.98199         0.005312      0.001685      0.004816
      7.98199      5.32133     10.64266        -0.005377      0.004754      0.001592
      7.98199      7.98199     13.30332         0.000002      0.000475      0.000256
      5.32133      5.32133      2.66066         0.006889      0.006419      0.000164
      5.32133      7.98199      5.32133         0.000063      0.000233      0.000212
      5.32133     10.64266      7.98199        -0.006614      0.000209      0.006332
      7.98199      5.32133      5.32133         0.000226     -0.000009     -0.000009
      7.98199      7.98199      7.98199        -0.000085      0.000111      0.000111
      7.98199     10.64266     10.64266         0.000073     -0.000073     -0.000073
     10.64266      5.32133      7.98199         0.000031     -0.000366     -0.000308
     10.64266      7.98199     10.64266         0.000074      0.000130     -0.000288
     10.64266     10.64266     13.30332        -0.000085     -0.000097     -0.000030
      7.98199      7.98199      2.66066         0.005312      0.004816      0.001685
      7.98199     10.64266      5.32133        -0.005377      0.001592      0.004754
      7.98199     13.30332      7.98199         0.000002      0.000256      0.000475
     10.64266      7.98199      5.32133         0.000031     -0.000308     -0.000366
     10.64266     10.64266      7.98199         0.000074     -0.000288      0.000130
     10.64266     13.30332     10.64266        -0.000085     -0.000030     -0.000097
     13.30332      7.98199      7.98199         0.000073      0.000125      0.000125
     13.30332     10.64266     10.64266         0.000058     -0.000049     -0.000049
     13.30332     13.30332     13.30332        -0.000138     -0.000064     -0.000064
      3.99100      3.99100      3.99100         0.027406      0.023445      0.023445
      3.99100      6.65166      6.65166         0.000029     -0.001525     -0.001525
      3.99100      9.31232      9.31232        -0.024583      0.021445      0.021445
      6.65166      3.99100      6.65166        -0.000680     -0.000183     -0.000828
      6.65166      6.65166      9.31232         0.000788     -0.000872     -0.000116
      6.65166      9.31232     11.97299         0.000096      0.000445      0.000382
      9.31232      3.99100      9.31232         0.000147     -0.003629     -0.003331
      9.31232      6.65166     11.97299         0.000237     -0.000910      0.000031
      9.31232      9.31232     14.63365        -0.000259      0.000186     -0.001016
      6.65166      6.65166      3.99100        -0.000680     -0.000828     -0.000183
      6.65166      9.31232      6.65166         0.000788     -0.000116     -0.000872
      6.65166     11.97299      9.31232         0.000096      0.000382      0.000445
      9.31232      6.65166      6.65166         0.000034     -0.000084     -0.000084
      9.31232      9.31232      9.31232         0.000233     -0.000034     -0.000034
      9.31232     11.97299     11.97299        -0.000133     -0.000106     -0.000106
     11.97299      6.65166      9.31232         0.000152     -0.000093      0.000174
     11.97299      9.31232     11.97299        -0.000003     -0.000111     -0.000291
     11.97299     11.97299     14.63365        -0.000187      0.000208     -0.000295
      9.31232      9.31232      3.99100         0.000147     -0.003331     -0.003629
      9.31232     11.97299      6.65166         0.000237      0.000031     -0.000910
      9.31232     14.63365      9.31232        -0.000259     -0.001016      0.000186
     11.97299      9.31232      6.65166         0.000152      0.000174     -0.000093
     11.97299     11.97299      9.31232        -0.000003     -0.000291     -0.000111
     11.97299     14.63365     11.97299        -0.000187     -0.000295      0.000208
     14.63365      9.31232      9.31232        -0.000848     -0.000017     -0.000017
     14.63365     11.97299     11.97299         0.000702     -0.000111     -0.000111
     14.63365     14.63365     14.63365        -0.000083     -0.000087     -0.000087
 -----------------------------------------------------------------------------------
    total drift:                               -0.000918      0.002339      0.002316
```

## Frequencies at the wave vectors that the supercell holds, in THz

(0.000, 0.333, 0.000): 0.74 0.74 3.05 5.93 5.93 7.57

(0.333, 0.333, −0.333): 0.84 1.16 3.63 6.70 7.37 7.66

(−0.333, −0.333, 0.000): 0.86 0.86 3.40 6.75 6.75 7.27

Further known sources of error: the phonons' missing dipole–dipole term.
